# Phonons of Li5CrCl8 in DFT: LiCrGaCuCl6

Calculated with VASP (r²SCAN+rVV10) and phonopy.

## The displacements

| Run | Atom | Displacement (Å) | Energy above the undisplaced cell (meV) | Restoring force over displacement (eV/Å²) | Electronic steps |
| --- | --- | --- | --- | --- | --- |
| 1 | Li 1 | −0.0141 0.0000 −0.0142 | 0.41 | 1.732 | 21 |
| 2 | Li 1 | −0.0116 0.0163 0.0000 | 0.14 | 1.428 | 21 |
| 3 | Li 17 | −0.0151 0.0106 −0.0076 | 0.32 | 1.624 | 21 |
| 4 | Cr 21 | −0.0151 0.0106 −0.0076 | 2.86 | 14.157 | 21 |
| 5 | Cl 25 | −0.0116 0.0163 0.0000 | 1.01 | 4.561 | 20 |
| 6 | Cl 25 | −0.0141 0.0000 −0.0142 | 1.54 | 7.467 | 21 |
| 7 | Cl 33 | −0.0151 0.0106 −0.0076 | 1.11 | 4.638 | 21 |
| 8 | Cl 45 | −0.0151 0.0106 −0.0076 | 0.68 | 3.678 | 21 |
| 9 | Li 1 | 0.0141 0.0000 0.0142 | 0.23 | 1.666 | 21 |
| 10 | Cl 25 | 0.0116 −0.0163 0.0000 | 0.89 | 4.613 | 21 |
| 11 | Cl 25 | 0.0141 0.0000 0.0142 | 1.56 | 8.063 | 21 |
| 12 | Cl 33 | 0.0151 −0.0106 0.0076 | 0.83 | 4.720 | 21 |
| 13 | Cl 45 | 0.0151 −0.0106 0.0076 | 0.88 | 3.707 | 20 |
| 14 | Li 1 | 0.0116 −0.0163 0.0000 | 0.14 | 1.431 | 21 |
| 15 | Li 17 | 0.0151 −0.0106 0.0076 | 0.32 | 1.625 | 21 |
| 16 | Cr 21 | 0.0151 −0.0106 0.0076 | 2.86 | 14.152 | 21 |

## The run that the report quotes

```
DAV:  15    -0.440798147962E+03    0.56963E-03   -0.33448E-03  1560   0.411E-01    0.235E-01
DAV:  16    -0.440798180414E+03   -0.32452E-04   -0.24204E-03  1536   0.179E-01    0.115E-01
DAV:  17    -0.440798312365E+03   -0.13195E-03   -0.94729E-04  1648   0.180E-01    0.558E-02
DAV:  18    -0.440798373124E+03   -0.60758E-04   -0.10933E-04  1608   0.544E-02    0.317E-02
DAV:  19    -0.440798404104E+03   -0.30980E-04   -0.42263E-05  1408   0.392E-02    0.154E-02
DAV:  20    -0.440798407383E+03   -0.32799E-05   -0.42010E-06   912   0.156E-02    0.637E-03
DAV:  21    -0.440798407975E+03   -0.59180E-06   -0.45772E-06   848   0.162E-02
   1 F= -.44079841E+03 E0= -.44079841E+03  d E =-.146648E-16  mag=    11.9999
```

```
  FREE ENERGIE OF THE ION-ELECTRON SYSTEM (eV)
  ---------------------------------------------------
  free  energy   TOTEN  =      -440.79840798 eV

  energy  without entropy=     -440.79840798  energy(sigma->0) =     -440.79840798
 POSITION                                       TOTAL-FORCE (eV/Angst)
 -----------------------------------------------------------------------------------
    -12.52806      7.55130     -5.50157         0.004052     -0.010335      0.003429
     -8.94862      2.51710     -5.50157        -0.000687      0.000197     -0.001237
     -8.94862      2.51710      1.67768         0.005363     -0.003246     -0.003077
    -12.52806      7.55130      1.67768         0.000312      0.000038     -0.000439
     -8.94862      7.55130     -1.67768        -0.004870      0.010258     -0.004672
     -5.36917      2.51710     -1.67768        -0.003576      0.003252      0.005245
    -12.52806      2.51710     -1.67768        -0.001298      0.000416     -0.001255
    -16.10751      7.55130     -1.67768        -0.000207      0.000455     -0.000106
    -12.52806      7.55130     -1.67768         0.005381     -0.003192     -0.001893
     -8.94862      2.51710     -1.67768         0.000362      0.000125      0.000157
     -8.94862      2.51710      5.50157         0.004044     -0.010368      0.004728
    -12.52806      7.55130      5.50157        -0.000746      0.000085     -0.000791
    -16.10751      7.55130      1.67768        -0.003576      0.003237      0.004496
    -12.52806      2.51710      1.67768        -0.004896      0.010381     -0.005247
     -5.36917      2.51710      1.67768        -0.000269      0.000483      0.000273
     -8.94862      7.55130      1.67768        -0.001266      0.000348     -0.000931
     -3.57945      0.00000      0.00000         0.009184     -0.001131     -0.005424
     -7.15889      5.03420      0.00000         0.000299     -0.000135      0.000098
    -14.31779      5.03420      0.00000         0.000306     -0.000063      0.000154
    -10.73834      0.00000      0.00000         0.009274     -0.001123     -0.005275
     -5.24551      0.00000     -5.25466        -0.059576      0.014188     -0.052572
     -8.82496      5.03420     -5.25466         0.005595     -0.001457     -0.002959
     -8.82496      5.03420      1.92459         0.003183     -0.001170     -0.003043
     -5.24551      0.00000      1.92459         0.004406      0.000163     -0.003412
     -9.07227      0.00000      1.92459        -0.037967      0.014667      0.001455
    -12.65172      5.03420      1.92459        -0.003759     -0.001340     -0.003312
    -12.65172      5.03420     -5.25466        -0.006229     -0.000727     -0.003229
     -9.07227      0.00000     -5.25466        -0.004499      0.000460     -0.001670
    -10.73834      2.35900      3.58963        -0.019195      0.038366     -0.010006
    -14.31779      7.39319      3.58963         0.002279     -0.017267     -0.000408
    -14.31779      7.39319     -3.58963        -0.001194     -0.012095     -0.000365
    -10.73834      2.35900     -3.58963         0.000360     -0.013625      0.000335
     -5.24551      0.00000     -1.92459        -0.028851      0.014305      0.007808
     -8.82496      5.03420     -1.92459         0.005280     -0.001599      0.002874
     -8.82496      5.03420      5.25466         0.002976     -0.001020      0.002844
     -5.24551      0.00000      5.25466         0.004787      0.000224      0.004316
     -9.07227      0.00000      5.25466        -0.063540      0.014714     -0.040970
    -12.65172      5.03420      5.25466        -0.003571     -0.001217      0.003164
    -12.65172      5.03420     -1.92459        -0.006027     -0.000860      0.003128
     -9.07227      0.00000     -1.92459        -0.004943      0.000485      0.002632
     -3.57945      2.51435     -0.00000        -0.002613      0.011335     -0.001125
     -7.15889      7.54855      0.00000         0.002974      0.010054      0.002955
    -14.31779      7.54855      0.00000         0.000365      0.009928     -0.001383
    -10.73834      2.51435      0.00000        -0.002612      0.008662      0.003485
    -10.73834      7.70940     -3.58963        -0.019426      0.062655     -0.010109
     -7.15889      2.67520     -3.58963         0.002360      0.010027     -0.000424
     -7.15889      2.67520      3.58963        -0.001273      0.015473     -0.000394
    -10.73834      7.70940      3.58963         0.000296      0.013881      0.000333
    -10.73834      7.55405     -0.00000        -0.002568     -0.010834      0.003380
     -7.15889      2.51985     -0.00000         0.000289     -0.009163     -0.001243
    -14.31779      2.51985      0.00000         0.003039     -0.009140      0.002854
    -17.89723      7.55405      0.00000        -0.002452     -0.007965     -0.000981
     -3.59458      0.01064     -3.59722         0.211361     -0.153890      0.108768
     -7.15889      5.03420     -3.58963        -0.001808      0.006512     -0.000304
     -7.15889      5.03420      3.58963         0.004278     -0.001938     -0.000604
     -3.57945      0.00000      3.58963         0.001093     -0.000477     -0.000050
 -----------------------------------------------------------------------------------
    total drift:                                0.000549     -0.000110      0.002911
```

## Frequencies at the wave vectors that the supercell holds, in THz

(0.500, 0.500, 0.000): 1.88 2.29 2.58 3.04 3.23 3.23 3.34 3.67 3.76 3.84 3.89 4.07 4.16 4.55 4.96 5.65 5.84 5.97 6.13 6.30 6.55 6.64 6.64 6.84 7.00 7.06 7.09 7.28 7.30 7.47 7.71 7.73 7.77 7.86 8.15 8.57 9.49 10.13 10.37 11.12 11.23 11.93

(0.500, 0.000, 0.500): 2.29 2.59 2.63 2.67 2.79 3.46 3.67 4.00 4.22 4.23 4.39 4.53 4.70 4.98 5.31 5.46 5.65 5.66 5.76 6.02 6.10 6.71 6.92 7.10 7.11 7.16 7.20 7.39 7.51 7.54 7.72 7.80 7.85 8.32 8.52 9.02 9.08 9.99 10.37 10.62 10.76 10.83

Further known sources of error: the PAW files or their frozen cores; the phonons' missing dipole–dipole term.
